# Tests for magnetic moments: Zn3Ag2As2O9

The nominal charges in Zn3Ag2As2O9 are Zn +2, Ag +1, As +5 and O -2.

Our DFT code, spin-polarised r²SCAN, polymorph F2-2, seeded moments: parallel (some lines and columns)
Crystal: 64 atoms, lattice volume = 801.813 Å³
Starting moments: Σ|m| = 64 μB on 64 of 64 sites
SCF iter   1: F=-160068.583979 eV  dr2=8.27e1  M=0.000 μB ∫|m|=8.760 μB
SCF iter   2: F=-160097.171633 eV  dr2=3.17e1  M=0.000 μB ∫|m|=6.303 μB
SCF iter  10: F=-160111.107133 eV  dr2=8.97e-5  M=0.000 μB ∫|m|=0.365 μB
SCF iter  18: F=-160111.109375 eV  dr2=1.55e-9  M=0.000 μB ∫|m|=0.000 μB
SCF converged after 18 iterations
Magnetization: 0.0000 μB (316.0000 up, 316.0000 down)
Absolute magnetization: 0.0001 μB (∫|ρ↑−ρ↓|, with the PAW one-centre terms)
E sigma→0 (E₀):  -160111.109375 eV

Our DFT code, spin-polarised r²SCAN, polymorph F2-2, seeded moments: opposed 1 (some lines and columns)
Crystal: 64 atoms, lattice volume = 801.813 Å³
Starting moments: Σ|m| = 64 μB on 64 of 64 sites
SCF iter   1: F=-160067.135971 eV  dr2=8.24e1  M=0.000 μB ∫|m|=10.300 μB
SCF iter   2: F=-160096.290840 eV  dr2=3.16e1  M=0.000 μB ∫|m|=8.102 μB
SCF iter  10: F=-160111.105618 eV  dr2=1.49e-4  M=0.000 μB ∫|m|=0.424 μB
SCF iter  19: F=-160111.109375 eV  dr2=1.67e-10  M=0.000 μB ∫|m|=0.000 μB
SCF converged after 19 iterations
Magnetization: 0.0000 μB (316.0000 up, 316.0000 down)
Absolute magnetization: 0.0001 μB (∫|ρ↑−ρ↓|, with the PAW one-centre terms)
E sigma→0 (E₀):  -160111.109375 eV

Our DFT code, spin-polarised r²SCAN, polymorph F2-2, seeded moments: opposed 2 (some lines and columns)
Crystal: 64 atoms, lattice volume = 801.813 Å³
Starting moments: Σ|m| = 64 μB on 64 of 64 sites
SCF iter   1: F=-160067.238125 eV  dr2=8.25e1  M=0.000 μB ∫|m|=10.054 μB
SCF iter   2: F=-160096.388627 eV  dr2=3.16e1  M=0.000 μB ∫|m|=7.829 μB
SCF iter  10: F=-160111.105798 eV  dr2=1.42e-4  M=0.000 μB ∫|m|=0.412 μB
SCF iter  19: F=-160111.109375 eV  dr2=1.47e-10  M=0.000 μB ∫|m|=0.000 μB
SCF converged after 19 iterations
Magnetization: 0.0000 μB (316.0000 up, 316.0000 down)
Absolute magnetization: 0.0000 μB (∫|ρ↑−ρ↓|, with the PAW one-centre terms)
E sigma→0 (E₀):  -160111.109375 eV

Our DFT code, spin-polarised r²SCAN, polymorph F2 (state F2-1), seeded moments: parallel (some lines and columns)
Crystal: 64 atoms, lattice volume = 806.842 Å³
Starting moments: Σ|m| = 64 μB on 64 of 64 sites
SCF iter   1: F=-160068.957656 eV  dr2=8.28e1  M=0.000 μB ∫|m|=8.765 μB
SCF iter   2: F=-160097.415188 eV  dr2=3.17e1  M=0.000 μB ∫|m|=6.319 μB
SCF iter  10: F=-160111.271964 eV  dr2=9.73e-5  M=0.000 μB ∫|m|=0.376 μB
SCF iter  18: F=-160111.274339 eV  dr2=1.44e-9  M=0.000 μB ∫|m|=0.000 μB
SCF converged after 18 iterations
Magnetization: 0.0000 μB (316.0000 up, 316.0000 down)
Absolute magnetization: 0.0001 μB (∫|ρ↑−ρ↓|, with the PAW one-centre terms)
E sigma→0 (E₀):  -160111.274339 eV

Our DFT code, spin-polarised r²SCAN, polymorph F2 (state F2-1), seeded moments: opposed 1 (some lines and columns)
Crystal: 64 atoms, lattice volume = 806.842 Å³
Starting moments: Σ|m| = 64 μB on 64 of 64 sites
SCF iter   1: F=-160067.628681 eV  dr2=8.24e1  M=0.000 μB ∫|m|=10.291 μB
SCF iter   2: F=-160096.578968 eV  dr2=3.16e1  M=0.000 μB ∫|m|=8.091 μB
SCF iter  10: F=-160111.270389 eV  dr2=1.18e-4  M=0.000 μB ∫|m|=0.437 μB
SCF iter  19: F=-160111.274339 eV  dr2=1.86e-10  M=0.000 μB ∫|m|=0.000 μB
SCF converged after 19 iterations
Magnetization: 0.0000 μB (316.0000 up, 316.0000 down)
Absolute magnetization: 0.0000 μB (∫|ρ↑−ρ↓|, with the PAW one-centre terms)
E sigma→0 (E₀):  -160111.274339 eV

Our DFT code, spin-polarised r²SCAN, polymorph F2 (state F2-1), seeded moments: opposed 2 (some lines and columns)
Crystal: 64 atoms, lattice volume = 806.842 Å³
Starting moments: Σ|m| = 64 μB on 64 of 64 sites
SCF iter   1: F=-160067.641961 eV  dr2=8.25e1  M=0.000 μB ∫|m|=9.942 μB
SCF iter   2: F=-160096.625766 eV  dr2=3.17e1  M=0.000 μB ∫|m|=7.763 μB
SCF iter  10: F=-160111.270506 eV  dr2=1.22e-4  M=0.000 μB ∫|m|=0.428 μB
SCF iter  19: F=-160111.274339 eV  dr2=1.63e-10  M=0.000 μB ∫|m|=0.000 μB
SCF converged after 19 iterations
Magnetization: 0.0000 μB (316.0000 up, 316.0000 down)
Absolute magnetization: 0.0001 μB (∫|ρ↑−ρ↓|, with the PAW one-centre terms)
E sigma→0 (E₀):  -160111.274339 eV

Our DFT code, spin-polarised r²SCAN, polymorph F3 (state F3-1), seeded moments: parallel (some lines and columns)
Crystal: 16 atoms, lattice volume = 206.263 Å³
Starting moments: Σ|m| = 16 μB on 16 of 16 sites
SCF iter   1: F=-40017.299048 eV  dr2=2.06e1  M=0.000 μB ∫|m|=2.177 μB
SCF iter   2: F=-40024.362638 eV  dr2=7.81e0  M=0.000 μB ∫|m|=1.571 μB
SCF iter  10: F=-40027.706523 eV  dr2=2.42e-5  M=0.000 μB ∫|m|=0.097 μB
SCF iter  18: F=-40027.707151 eV  dr2=3.52e-10  M=0.000 μB ∫|m|=0.000 μB
SCF converged after 18 iterations
Magnetization: 0.0000 μB (79.0000 up, 79.0000 down)
Absolute magnetization: 0.0000 μB (∫|ρ↑−ρ↓|, with the PAW one-centre terms)
E sigma→0 (E₀):  -40027.707151 eV

Our DFT code, spin-polarised r²SCAN, polymorph F3 (state F3-1), seeded moments: opposed 1 (some lines and columns)
Crystal: 16 atoms, lattice volume = 206.263 Å³
Starting moments: Σ|m| = 16 μB on 16 of 16 sites
SCF iter   1: F=-40016.937537 eV  dr2=2.05e1  M=0.000 μB ∫|m|=2.631 μB
SCF iter   2: F=-40024.139745 eV  dr2=7.78e0  M=0.000 μB ∫|m|=2.073 μB
SCF iter  10: F=-40027.706132 eV  dr2=2.47e-5  M=0.000 μB ∫|m|=0.112 μB
SCF iter  19: F=-40027.707151 eV  dr2=4.80e-11  M=0.000 μB ∫|m|=0.000 μB
SCF converged after 19 iterations
Magnetization: 0.0000 μB (79.0000 up, 79.0000 down)
Absolute magnetization: 0.0000 μB (∫|ρ↑−ρ↓|, with the PAW one-centre terms)
E sigma→0 (E₀):  -40027.707151 eV

Our DFT code, spin-polarised r²SCAN, polymorph F3 (state F3-1), seeded moments: opposed 2 (some lines and columns)
Crystal: 16 atoms, lattice volume = 206.263 Å³
Starting moments: Σ|m| = 16 μB on 16 of 16 sites
SCF iter   1: F=-40017.012294 eV  dr2=2.05e1  M=0.000 μB ∫|m|=2.533 μB
SCF iter   2: F=-40024.173867 eV  dr2=7.77e0  M=0.000 μB ∫|m|=1.987 μB
SCF iter  10: F=-40027.706061 eV  dr2=2.52e-5  M=0.000 μB ∫|m|=0.116 μB
SCF iter  19: F=-40027.707151 eV  dr2=4.86e-11  M=0.000 μB ∫|m|=0.000 μB
SCF converged after 19 iterations
Magnetization: 0.0000 μB (79.0000 up, 79.0000 down)
Absolute magnetization: 0.0000 μB (∫|ρ↑−ρ↓|, with the PAW one-centre terms)
E sigma→0 (E₀):  -40027.707151 eV

Our DFT code, spin-polarised r²SCAN, polymorph S13, seeded moments: parallel (some lines and columns)
Crystal: 64 atoms, lattice volume = 827.054 Å³
Starting moments: Σ|m| = 64 μB on 64 of 64 sites
SCF iter   1: F=-160060.178060 eV  dr2=9.31e1  M=0.673 μB ∫|m|=8.907 μB
SCF iter   2: F=-160094.816837 eV  dr2=3.52e1  M=0.000 μB ∫|m|=6.366 μB
SCF iter  10: F=-160110.968006 eV  dr2=4.28e-4  M=0.000 μB ∫|m|=0.242 μB
SCF iter  19: F=-160110.969200 eV  dr2=5.28e-10  M=0.000 μB ∫|m|=0.000 μB
SCF converged after 19 iterations
Magnetization: 0.0000 μB (316.0000 up, 316.0000 down)
Absolute magnetization: 0.0001 μB (∫|ρ↑−ρ↓|, with the PAW one-centre terms)
E sigma→0 (E₀):  -160110.969200 eV

Our DFT code, spin-polarised r²SCAN, polymorph S13, seeded moments: opposed 1 (some lines and columns)
Crystal: 64 atoms, lattice volume = 827.054 Å³
Starting moments: Σ|m| = 64 μB on 64 of 64 sites
SCF iter   1: F=-160061.200108 eV  dr2=9.08e1  M=0.000 μB ∫|m|=10.567 μB
SCF iter   2: F=-160093.718585 eV  dr2=3.54e1  M=0.000 μB ∫|m|=8.243 μB
SCF iter  10: F=-160110.965844 eV  dr2=1.93e-4  M=0.000 μB ∫|m|=0.403 μB
SCF iter  19: F=-160110.969200 eV  dr2=7.73e-10  M=0.000 μB ∫|m|=0.000 μB
SCF converged after 19 iterations
Magnetization: 0.0000 μB (316.0000 up, 316.0000 down)
Absolute magnetization: 0.0001 μB (∫|ρ↑−ρ↓|, with the PAW one-centre terms)
E sigma→0 (E₀):  -160110.969200 eV

Our DFT code, spin-polarised r²SCAN, polymorph S13, seeded moments: opposed 2 (some lines and columns)
Crystal: 64 atoms, lattice volume = 827.054 Å³
Starting moments: Σ|m| = 64 μB on 64 of 64 sites
SCF iter   1: F=-160061.417866 eV  dr2=9.07e1  M=0.000 μB ∫|m|=10.045 μB
SCF iter   2: F=-160093.753663 eV  dr2=3.54e1  M=0.000 μB ∫|m|=7.826 μB
SCF iter  10: F=-160110.965587 eV  dr2=2.02e-4  M=0.000 μB ∫|m|=0.413 μB
SCF iter  19: F=-160110.969200 eV  dr2=7.33e-10  M=0.000 μB ∫|m|=0.000 μB
SCF converged after 19 iterations
Magnetization: 0.0000 μB (316.0000 up, 316.0000 down)
Absolute magnetization: 0.0001 μB (∫|ρ↑−ρ↓|, with the PAW one-centre terms)
E sigma→0 (E₀):  -160110.969200 eV

Our DFT code, spin-polarised r²SCAN, polymorph S16, seeded moments: parallel (some lines and columns)
Crystal: 16 atoms, lattice volume = 210.989 Å³
Starting moments: Σ|m| = 16 μB on 16 of 16 sites
SCF iter   1: F=-40017.442265 eV  dr2=2.04e1  M=0.000 μB ∫|m|=2.199 μB
SCF iter   2: F=-40024.418826 eV  dr2=7.78e0  M=0.000 μB ∫|m|=1.588 μB
SCF iter  10: F=-40027.762893 eV  dr2=4.86e-5  M=0.000 μB ∫|m|=0.097 μB
SCF iter  19: F=-40027.763518 eV  dr2=2.01e-10  M=0.000 μB ∫|m|=0.000 μB
SCF converged after 19 iterations
Magnetization: 0.0000 μB (79.0000 up, 79.0000 down)
Absolute magnetization: 0.0000 μB (∫|ρ↑−ρ↓|, with the PAW one-centre terms)
E sigma→0 (E₀):  -40027.763518 eV

Our DFT code, spin-polarised r²SCAN, polymorph S16, seeded moments: opposed 1 (some lines and columns)
Crystal: 16 atoms, lattice volume = 210.989 Å³
Starting moments: Σ|m| = 16 μB on 16 of 16 sites
SCF iter   1: F=-40017.066043 eV  dr2=2.03e1  M=0.000 μB ∫|m|=2.666 μB
SCF iter   2: F=-40024.198271 eV  dr2=7.75e0  M=0.000 μB ∫|m|=2.099 μB
SCF iter  11: F=-40027.763473 eV  dr2=4.64e-5  M=0.000 μB ∫|m|=0.013 μB
SCF iter  20: F=-40027.763518 eV  dr2=1.71e-10  M=0.000 μB ∫|m|=0.000 μB
SCF converged after 20 iterations
Magnetization: 0.0000 μB (79.0000 up, 79.0000 down)
Absolute magnetization: 0.0000 μB (∫|ρ↑−ρ↓|, with the PAW one-centre terms)
E sigma→0 (E₀):  -40027.763518 eV

Our DFT code, spin-polarised r²SCAN, polymorph S16, seeded moments: opposed 2 (some lines and columns)
Crystal: 16 atoms, lattice volume = 210.989 Å³
Starting moments: Σ|m| = 16 μB on 16 of 16 sites
SCF iter   1: F=-40017.094470 eV  dr2=2.03e1  M=0.000 μB ∫|m|=2.492 μB
SCF iter   2: F=-40024.224289 eV  dr2=7.75e0  M=0.000 μB ∫|m|=1.956 μB
SCF iter  11: F=-40027.763469 eV  dr2=4.96e-5  M=0.000 μB ∫|m|=0.014 μB
SCF iter  20: F=-40027.763518 eV  dr2=1.00e-10  M=0.000 μB ∫|m|=0.000 μB
SCF converged after 20 iterations
Magnetization: 0.0000 μB (79.0000 up, 79.0000 down)
Absolute magnetization: 0.0000 μB (∫|ρ↑−ρ↓|, with the PAW one-centre terms)
E sigma→0 (E₀):  -40027.763518 eV

Our DFT code, spin-polarised r²SCAN, polymorph S17, seeded moments: parallel (some lines and columns)
Crystal: 64 atoms, lattice volume = 801.042 Å³
Starting moments: Σ|m| = 64 μB on 64 of 64 sites
SCF iter   1: F=-160068.544314 eV  dr2=8.28e1  M=0.000 μB ∫|m|=8.746 μB
SCF iter   2: F=-160097.154187 eV  dr2=3.17e1  M=0.000 μB ∫|m|=6.290 μB
SCF iter  10: F=-160111.068351 eV  dr2=9.08e-5  M=0.000 μB ∫|m|=0.368 μB
SCF iter  19: F=-160111.070635 eV  dr2=2.17e-10  M=0.000 μB ∫|m|=0.000 μB
SCF converged after 19 iterations
Magnetization: 0.0000 μB (316.0000 up, 316.0000 down)
Absolute magnetization: 0.0000 μB (∫|ρ↑−ρ↓|, with the PAW one-centre terms)
E sigma→0 (E₀):  -160111.070635 eV

Our DFT code, spin-polarised r²SCAN, polymorph S17, seeded moments: opposed 1 (some lines and columns)
Crystal: 64 atoms, lattice volume = 801.042 Å³
Starting moments: Σ|m| = 64 μB on 64 of 64 sites
SCF iter   1: F=-160067.119074 eV  dr2=8.25e1  M=0.000 μB ∫|m|=10.261 μB
SCF iter   2: F=-160096.308264 eV  dr2=3.16e1  M=0.000 μB ∫|m|=8.038 μB
SCF iter  10: F=-160111.066981 eV  dr2=1.29e-4  M=0.000 μB ∫|m|=0.418 μB
SCF iter  19: F=-160111.070635 eV  dr2=1.79e-10  M=0.000 μB ∫|m|=0.000 μB
SCF converged after 19 iterations
Magnetization: 0.0000 μB (316.0000 up, 316.0000 down)
Absolute magnetization: 0.0000 μB (∫|ρ↑−ρ↓|, with the PAW one-centre terms)
E sigma→0 (E₀):  -160111.070635 eV

Our DFT code, spin-polarised r²SCAN, polymorph S17, seeded moments: opposed 2 (some lines and columns)
Crystal: 64 atoms, lattice volume = 801.042 Å³
Starting moments: Σ|m| = 64 μB on 64 of 64 sites
SCF iter   1: F=-160067.300466 eV  dr2=8.24e1  M=0.000 μB ∫|m|=10.074 μB
SCF iter   2: F=-160096.368785 eV  dr2=3.16e1  M=0.000 μB ∫|m|=7.883 μB
SCF iter  10: F=-160111.066690 eV  dr2=1.33e-4  M=0.000 μB ∫|m|=0.433 μB
SCF iter  19: F=-160111.070635 eV  dr2=2.05e-10  M=0.000 μB ∫|m|=0.000 μB
SCF converged after 19 iterations
Magnetization: 0.0000 μB (316.0000 up, 316.0000 down)
Absolute magnetization: 0.0001 μB (∫|ρ↑−ρ↓|, with the PAW one-centre terms)
E sigma→0 (E₀):  -160111.070635 eV

Our DFT code, spin-polarised r²SCAN, polymorph S23, seeded moments: parallel (some lines and columns)
Crystal: 64 atoms, lattice volume = 820.143 Å³
Starting moments: Σ|m| = 64 μB on 64 of 64 sites
SCF iter   1: F=-160062.854681 eV  dr2=9.02e1  M=0.333 μB ∫|m|=8.807 μB
SCF iter   2: F=-160094.861674 eV  dr2=3.51e1  M=0.000 μB ∫|m|=6.329 μB
SCF iter  10: F=-160110.895745 eV  dr2=1.62e-4  M=0.000 μB ∫|m|=0.349 μB
SCF iter  19: F=-160110.897813 eV  dr2=5.17e-10  M=0.000 μB ∫|m|=0.000 μB
SCF converged after 19 iterations
Magnetization: 0.0000 μB (316.0000 up, 316.0000 down)
Absolute magnetization: 0.0001 μB (∫|ρ↑−ρ↓|, with the PAW one-centre terms)
E sigma→0 (E₀):  -160110.897813 eV

Our DFT code, spin-polarised r²SCAN, polymorph S23, seeded moments: opposed 1 (some lines and columns)
Crystal: 64 atoms, lattice volume = 820.143 Å³
Starting moments: Σ|m| = 64 μB on 64 of 64 sites
SCF iter   1: F=-160062.240493 eV  dr2=8.94e1  M=-0.000 μB ∫|m|=10.541 μB
SCF iter   2: F=-160093.869367 eV  dr2=3.51e1  M=0.000 μB ∫|m|=8.223 μB
SCF iter  10: F=-160110.894380 eV  dr2=1.99e-4  M=0.000 μB ∫|m|=0.407 μB
SCF iter  19: F=-160110.897813 eV  dr2=7.45e-10  M=0.000 μB ∫|m|=0.000 μB
SCF converged after 19 iterations
Magnetization: 0.0000 μB (316.0000 up, 316.0000 down)
Absolute magnetization: 0.0000 μB (∫|ρ↑−ρ↓|, with the PAW one-centre terms)
E sigma→0 (E₀):  -160110.897813 eV

Our DFT code, spin-polarised r²SCAN, polymorph S23, seeded moments: opposed 2 (some lines and columns)
Crystal: 64 atoms, lattice volume = 820.143 Å³
Starting moments: Σ|m| = 64 μB on 64 of 64 sites
SCF iter   1: F=-160062.173643 eV  dr2=8.96e1  M=-0.000 μB ∫|m|=10.250 μB
SCF iter   2: F=-160093.898616 eV  dr2=3.52e1  M=0.000 μB ∫|m|=7.925 μB
SCF iter  10: F=-160110.894436 eV  dr2=1.97e-4  M=0.000 μB ∫|m|=0.398 μB
SCF iter  19: F=-160110.897813 eV  dr2=7.74e-10  M=0.000 μB ∫|m|=0.000 μB
SCF converged after 19 iterations
Magnetization: 0.0000 μB (316.0000 up, 316.0000 down)
Absolute magnetization: 0.0001 μB (∫|ρ↑−ρ↓|, with the PAW one-centre terms)
E sigma→0 (E₀):  -160110.897813 eV

Our DFT code, spin-polarised r²SCAN, polymorph S81, seeded moments: parallel (some lines and columns)
Crystal: 32 atoms, lattice volume = 448.306 Å³
Starting moments: Σ|m| = 32 μB on 32 of 32 sites
SCF iter   1: F=-80035.772399 eV  dr2=3.89e1  M=0.000 μB ∫|m|=4.449 μB
SCF iter   2: F=-80049.415294 eV  dr2=1.42e1  M=0.000 μB ∫|m|=3.235 μB
SCF iter  10: F=-80055.268220 eV  dr2=5.89e-5  M=0.000 μB ∫|m|=0.197 μB
SCF iter  18: F=-80055.269477 eV  dr2=1.01e-9  M=0.000 μB ∫|m|=0.000 μB
SCF converged after 18 iterations
Magnetization: 0.0000 μB (158.0000 up, 158.0000 down)
Absolute magnetization: 0.0000 μB (∫|ρ↑−ρ↓|, with the PAW one-centre terms)
E sigma→0 (E₀):  -80055.269477 eV

Our DFT code, spin-polarised r²SCAN, polymorph S81, seeded moments: opposed 1 (some lines and columns)
Crystal: 32 atoms, lattice volume = 448.306 Å³
Starting moments: Σ|m| = 32 μB on 32 of 32 sites
SCF iter   1: F=-80035.133676 eV  dr2=3.87e1  M=0.000 μB ∫|m|=5.284 μB
SCF iter   2: F=-80048.990056 eV  dr2=1.41e1  M=0.000 μB ∫|m|=4.175 μB
SCF iter  10: F=-80055.267287 eV  dr2=5.79e-5  M=0.000 μB ∫|m|=0.235 μB
SCF iter  19: F=-80055.269477 eV  dr2=1.83e-10  M=0.000 μB ∫|m|=0.000 μB
SCF converged after 19 iterations
Magnetization: 0.0000 μB (158.0000 up, 158.0000 down)
Absolute magnetization: 0.0000 μB (∫|ρ↑−ρ↓|, with the PAW one-centre terms)
E sigma→0 (E₀):  -80055.269477 eV

Our DFT code, spin-polarised r²SCAN, polymorph S81, seeded moments: opposed 2 (some lines and columns)
Crystal: 32 atoms, lattice volume = 448.306 Å³
Starting moments: Σ|m| = 32 μB on 32 of 32 sites
SCF iter   1: F=-80035.220982 eV  dr2=3.87e1  M=0.000 μB ∫|m|=5.146 μB
SCF iter   2: F=-80049.033907 eV  dr2=1.41e1  M=0.000 μB ∫|m|=4.045 μB
SCF iter  10: F=-80055.267333 eV  dr2=5.98e-5  M=0.000 μB ∫|m|=0.231 μB
SCF iter  19: F=-80055.269477 eV  dr2=2.03e-10  M=0.000 μB ∫|m|=0.000 μB
SCF converged after 19 iterations
Magnetization: 0.0000 μB (158.0000 up, 158.0000 down)
Absolute magnetization: 0.0000 μB (∫|ρ↑−ρ↓|, with the PAW one-centre terms)
E sigma→0 (E₀):  -80055.269477 eV

Our DFT code, spin-polarised r²SCAN, polymorph S82, seeded moments: parallel (some lines and columns)
Crystal: 32 atoms, lattice volume = 451.463 Å³
Starting moments: Σ|m| = 32 μB on 32 of 32 sites
SCF iter   1: F=-80035.128993 eV  dr2=3.99e1  M=0.000 μB ∫|m|=4.442 μB
SCF iter   2: F=-80049.126440 eV  dr2=1.46e1  M=0.000 μB ∫|m|=3.231 μB
SCF iter  10: F=-80055.271066 eV  dr2=4.48e-5  M=0.000 μB ∫|m|=0.195 μB
SCF iter  19: F=-80055.272308 eV  dr2=2.08e-10  M=0.000 μB ∫|m|=0.000 μB
SCF converged after 19 iterations
Magnetization: 0.0000 μB (158.0000 up, 158.0000 down)
Absolute magnetization: 0.0000 μB (∫|ρ↑−ρ↓|, with the PAW one-centre terms)
E sigma→0 (E₀):  -80055.272308 eV

Our DFT code, spin-polarised r²SCAN, polymorph S82, seeded moments: opposed 1 (some lines and columns)
Crystal: 32 atoms, lattice volume = 451.463 Å³
Starting moments: Σ|m| = 32 μB on 32 of 32 sites
SCF iter   1: F=-80034.461351 eV  dr2=3.97e1  M=0.000 μB ∫|m|=5.257 μB
SCF iter   2: F=-80048.691167 eV  dr2=1.46e1  M=0.000 μB ∫|m|=4.164 μB
SCF iter  11: F=-80055.272152 eV  dr2=1.37e-4  M=0.000 μB ∫|m|=0.041 μB
SCF iter  20: F=-80055.272308 eV  dr2=8.04e-11  M=0.000 μB ∫|m|=0.000 μB
SCF converged after 20 iterations
Magnetization: 0.0000 μB (158.0000 up, 158.0000 down)
Absolute magnetization: 0.0000 μB (∫|ρ↑−ρ↓|, with the PAW one-centre terms)
E sigma→0 (E₀):  -80055.272308 eV

Our DFT code, spin-polarised r²SCAN, polymorph S82, seeded moments: opposed 2 (some lines and columns)
Crystal: 32 atoms, lattice volume = 451.463 Å³
Starting moments: Σ|m| = 32 μB on 32 of 32 sites
SCF iter   1: F=-80034.524507 eV  dr2=3.98e1  M=0.000 μB ∫|m|=4.876 μB
SCF iter   2: F=-80048.751794 eV  dr2=1.46e1  M=0.000 μB ∫|m|=3.823 μB
SCF iter  10: F=-80055.270167 eV  dr2=4.38e-5  M=0.000 μB ∫|m|=0.226 μB
SCF iter  19: F=-80055.272308 eV  dr2=2.11e-10  M=0.000 μB ∫|m|=0.000 μB
SCF converged after 19 iterations
Magnetization: 0.0000 μB (158.0000 up, 158.0000 down)
Absolute magnetization: 0.0000 μB (∫|ρ↑−ρ↓|, with the PAW one-centre terms)
E sigma→0 (E₀):  -80055.272308 eV

Our DFT code, spin-polarised r²SCAN, polymorph S90, seeded moments: parallel (some lines and columns)
Crystal: 64 atoms, lattice volume = 895.498 Å³
Starting moments: Σ|m| = 64 μB on 64 of 64 sites
SCF iter   1: F=-160071.553411 eV  dr2=7.78e1  M=0.000 μB ∫|m|=8.883 μB
SCF iter   2: F=-160098.761958 eV  dr2=2.84e1  M=0.000 μB ∫|m|=6.458 μB
SCF iter  10: F=-160110.487204 eV  dr2=1.15e-4  M=0.000 μB ∫|m|=0.392 μB
SCF iter  18: F=-160110.489696 eV  dr2=2.09e-9  M=0.000 μB ∫|m|=0.000 μB
SCF converged after 18 iterations
Magnetization: 0.0000 μB (316.0000 up, 316.0000 down)
Absolute magnetization: 0.0001 μB (∫|ρ↑−ρ↓|, with the PAW one-centre terms)
E sigma→0 (E₀):  -160110.489696 eV

Our DFT code, spin-polarised r²SCAN, polymorph S90, seeded moments: opposed 1 (some lines and columns)
Crystal: 64 atoms, lattice volume = 895.498 Å³
Starting moments: Σ|m| = 64 μB on 64 of 64 sites
SCF iter   1: F=-160070.364506 eV  dr2=7.74e1  M=0.000 μB ∫|m|=10.328 μB
SCF iter   2: F=-160097.922791 eV  dr2=2.83e1  M=0.000 μB ∫|m|=8.160 μB
SCF iter  10: F=-160110.485297 eV  dr2=1.25e-4  M=0.000 μB ∫|m|=0.467 μB
SCF iter  19: F=-160110.489696 eV  dr2=4.37e-10  M=0.000 μB ∫|m|=0.000 μB
SCF converged after 19 iterations
Magnetization: 0.0000 μB (316.0000 up, 316.0000 down)
Absolute magnetization: 0.0000 μB (∫|ρ↑−ρ↓|, with the PAW one-centre terms)
E sigma→0 (E₀):  -160110.489696 eV

Our DFT code, spin-polarised r²SCAN, polymorph S90, seeded moments: opposed 2 (some lines and columns)
Crystal: 64 atoms, lattice volume = 895.498 Å³
Starting moments: Σ|m| = 64 μB on 64 of 64 sites
SCF iter   1: F=-160070.473454 eV  dr2=7.75e1  M=0.000 μB ∫|m|=9.962 μB
SCF iter   2: F=-160098.045523 eV  dr2=2.84e1  M=0.000 μB ∫|m|=7.756 μB
SCF iter  10: F=-160110.485713 eV  dr2=1.19e-4  M=0.000 μB ∫|m|=0.442 μB
SCF iter  19: F=-160110.489696 eV  dr2=4.41e-10  M=0.000 μB ∫|m|=0.000 μB
SCF converged after 19 iterations
Magnetization: 0.0000 μB (316.0000 up, 316.0000 down)
Absolute magnetization: 0.0000 μB (∫|ρ↑−ρ↓|, with the PAW one-centre terms)
E sigma→0 (E₀):  -160110.489696 eV
